# A search under pressure: CaNi5Sn3

DFT here is VASP in r²SCAN+rVV10.

S31 at 15 GPa, as DFT relaxed it:
P21/m; a 6.827, b 4.083, c 9.094, α 90.0, β 90.5, γ 90.0
Ca 2e 0.879 0.250 0.252
Ni 2e 0.303 0.250 0.260
Ni 2e 0.435 0.750 0.944
Ni 2e 0.160 0.750 0.134
Ni 2e 0.439 0.750 0.554
Ni 2e 0.237 0.250 0.535
Sn 2e 0.873 0.250 0.597
Sn 2e 0.478 0.250 0.749
Sn 2e 0.188 0.250 0.991
Ca has 15 neighbours at 2.77–3.19 Å; Ni has 10 or 11 neighbours at 2.36–3.01 Å; Sn has 11 or 14 neighbours at 2.43–3.19 Å.

VASP's OSZICAR for S31 at 15 GPa, and the stress from its OUTCAR, to which the script adds a correction for the finite basis (the Pulay stress):
       N       E                     dE             d eps       ncg     rms          rms(c)
DAV:   1    -0.307307914154E+03   -0.30731E+03   -0.26182E+01 36129   0.251E+02    0.281E+01
DAV:   2    -0.357171834933E+03   -0.49864E+02   -0.15813E+02 25221   0.647E+02    0.824E+01
DAV:   3    -0.317074408042E+03    0.40097E+02   -0.11835E+02 28437   0.309E+02    0.427E+01
DAV:   4    -0.300888134169E+03    0.16186E+02   -0.23565E+01 30552   0.160E+02    0.210E+01
DAV:   5    -0.299357409019E+03    0.15307E+01   -0.77797E+00 34032   0.726E+01    0.160E+01
DAV:   6    -0.298346618875E+03    0.10108E+01   -0.24275E+00 34023   0.377E+01    0.135E+01
DAV:   7    -0.296860655416E+03    0.14860E+01   -0.17293E+00 34590   0.532E+01    0.734E+00
DAV:   8    -0.296663862034E+03    0.19679E+00   -0.11202E+00 34599   0.258E+01    0.424E+00
DAV:   9    -0.296480728737E+03    0.18313E+00   -0.55925E-01 36183   0.221E+01    0.116E+00
DAV:  10    -0.296545892159E+03   -0.65163E-01   -0.31172E-01 27552   0.202E+01    0.234E+00
DAV:  11    -0.296503355629E+03    0.42537E-01   -0.12926E-01 33168   0.141E+01    0.452E-01
DAV:  12    -0.296510411110E+03   -0.70555E-02   -0.77824E-02 34230   0.421E+00    0.280E-01
DAV:  13    -0.296511612453E+03   -0.12013E-02   -0.14191E-02 29640   0.270E+00    0.191E-01
DAV:  14    -0.296512519750E+03   -0.90730E-03   -0.56738E-03 35328   0.197E+00    0.309E-01
DAV:  15    -0.296512033041E+03    0.48671E-03   -0.15522E-03 29793   0.170E+00    0.104E-01
DAV:  16    -0.296512213761E+03   -0.18072E-03   -0.99827E-04 34275   0.117E+00    0.123E-01
DAV:  17    -0.296512041161E+03    0.17260E-03   -0.32264E-04 30477   0.649E-01    0.519E-02
DAV:  18    -0.296512011767E+03    0.29395E-04   -0.15380E-04 30153   0.327E-01    0.195E-02
DAV:  19    -0.296512027535E+03   -0.15768E-04   -0.80354E-05 22215   0.289E-01    0.112E-02
DAV:  20    -0.296512030179E+03   -0.26433E-05   -0.21809E-05 18246   0.128E-01
   1 F= -.29651203E+03 E0= -.29648887E+03  d E =-.463134E-01
  in kB     130.48258   127.83981   125.83132     0.00000     0.00000     0.24609
  external pressure =      128.05 kB  Pullay stress =        0.00 kB

S161 at 15 GPa, as DFT relaxed it:
Pm; a 11.374, b 4.062, c 11.426, α 90.0, β 105.8, γ 90.0
Ca 1a 0.314 0.000 0.567
Ca 1b 0.689 0.500 0.435
Ca 1a 0.831 0.000 0.071
Ca 1b 0.181 0.500 0.935
Ni 1a 0.026 0.000 0.285
Ni 1b 0.743 0.500 0.687
Ni 1b 0.018 0.500 0.152
Ni 1a 0.982 0.000 0.858
Ni 1b 0.944 0.500 0.500
Ni 1a 0.061 0.000 0.507
Ni 1a 0.856 0.000 0.390
Ni 1b 0.151 0.500 0.619
Ni 1a 0.255 0.000 0.314
Ni 1b 0.978 0.500 0.721
Ni 1a 0.518 0.000 0.762
Ni 1b 0.247 0.500 0.191
Ni 1b 0.514 0.500 0.643
Ni 1a 0.487 0.000 0.351
Ni 1b 0.438 0.500 0.002
Ni 1a 0.347 0.000 0.889
Ni 1b 0.653 0.500 0.112
Ni 1a 0.743 0.000 0.810
Ni 1b 0.482 0.500 0.221
Ni 1b 0.643 0.500 0.867
Sn 1a 0.136 0.000 0.738
Sn 1b 0.864 0.500 0.268
Sn 1a 0.864 0.000 0.616
Sn 1b 0.138 0.500 0.392
Sn 1a 0.600 0.000 0.582
Sn 1b 0.402 0.500 0.411
Sn 1a 0.574 0.000 0.977
Sn 1a 0.645 0.000 0.241
Sn 1b 0.372 0.500 0.771
Sn 1a 0.363 0.000 0.117
Sn 1a 0.101 0.000 0.091
Sn 1b 0.881 0.500 0.903
Ca has 13 or 15 neighbours at 2.75–3.32 Å; Ni has 10 to 13 neighbours at 2.35–3.37 Å; Sn has 10 to 14 neighbours at 2.36–3.32 Å.

VASP's OSZICAR for S161 at 15 GPa, and the stress from its OUTCAR, to which the script adds a correction for the finite basis (the Pulay stress):
       N       E                     dE             d eps       ncg     rms          rms(c)
DAV:   1    -0.599206008650E+03   -0.59921E+03   -0.12957E+01 27270   0.131E+02    0.491E+01
DAV:   2    -0.733336604271E+03   -0.13413E+03   -0.59284E+02 23910   0.659E+02    0.936E+01
DAV:   3    -0.676915302608E+03    0.56421E+02   -0.35546E+02 26850   0.383E+02    0.625E+01
DAV:   4    -0.630892248345E+03    0.46023E+02   -0.97715E+01 28800   0.302E+02    0.421E+01
DAV:   5    -0.615344060570E+03    0.15548E+02   -0.26887E+01 27690   0.148E+02    0.313E+01
DAV:   6    -0.608704946413E+03    0.66391E+01   -0.12619E+01 29620   0.742E+01    0.270E+01
DAV:   7    -0.603253178772E+03    0.54518E+01   -0.62182E+00 29900   0.570E+01    0.230E+01
DAV:   8    -0.597694092713E+03    0.55591E+01   -0.57204E+00 30970   0.560E+01    0.179E+01
DAV:   9    -0.595486950391E+03    0.22071E+01   -0.29613E+00 30890   0.375E+01    0.145E+01
DAV:  10    -0.593936104227E+03    0.15508E+01   -0.15327E+00 28800   0.338E+01    0.115E+01
DAV:  11    -0.593377329380E+03    0.55877E+00   -0.98705E-01 28770   0.188E+01    0.969E+00
DAV:  12    -0.592587586927E+03    0.78974E+00   -0.69328E-01 30760   0.253E+01    0.642E+00
DAV:  13    -0.592343227664E+03    0.24436E+00   -0.67066E-01 31000   0.158E+01    0.377E+00
DAV:  14    -0.592285055704E+03    0.58172E-01   -0.33957E-01 29560   0.102E+01    0.200E+00
DAV:  15    -0.592273200623E+03    0.11855E-01   -0.16956E-01 27520   0.644E+00    0.105E+00
DAV:  16    -0.592277400849E+03   -0.42002E-02   -0.91035E-02 27030   0.594E+00    0.779E-01
DAV:  17    -0.592292771638E+03   -0.15371E-01   -0.84650E-02 31780   0.651E+00    0.166E+00
DAV:  18    -0.592282274132E+03    0.10498E-01   -0.35802E-02 28920   0.452E+00    0.821E-01
DAV:  19    -0.592289533990E+03   -0.72599E-02   -0.36789E-02 29440   0.630E+00    0.115E+00
DAV:  20    -0.592285227776E+03    0.43062E-02   -0.14093E-02 29200   0.252E+00    0.958E-01
DAV:  21    -0.592281331312E+03    0.38965E-02   -0.17065E-02 28700   0.514E+00    0.580E-01
DAV:  22    -0.592281034529E+03    0.29678E-03   -0.99415E-03 31070   0.100E+00    0.559E-01
DAV:  23    -0.592279231403E+03    0.18031E-02   -0.20143E-03 26500   0.122E+00    0.175E-01
DAV:  24    -0.592281463082E+03   -0.22317E-02   -0.60699E-03 25860   0.215E+00    0.549E-01
DAV:  25    -0.592279457162E+03    0.20059E-02   -0.21380E-03 28270   0.133E+00    0.228E-01
DAV:  26    -0.592279273798E+03    0.18336E-03   -0.59921E-04 24510   0.461E-01    0.109E-01
DAV:  27    -0.592279214372E+03    0.59427E-04   -0.28623E-04 22050   0.286E-01    0.210E-02
DAV:  28    -0.592279248637E+03   -0.34265E-04   -0.18476E-04 21160   0.243E-01    0.695E-02
DAV:  29    -0.592279247242E+03    0.13949E-05   -0.17417E-04 15820   0.371E-01    0.108E-02
DAV:  30    -0.592279251724E+03   -0.44816E-05   -0.28918E-05 13470   0.169E-01
   1 F= -.59227925E+03 E0= -.59223457E+03  d E =-.893640E-01
  in kB     128.42242   128.31526   125.02052     0.00000     0.00000     0.89421
  external pressure =      127.25 kB  Pullay stress =        0.00 kB

P1 at 15 GPa, as DFT relaxed it:
Pmmn (origin choice 1); a 4.024, b 9.116, c 6.942, α 90.0, β 90.0, γ 90.0
Ca 2a 0.500 0.500 0.128
Ni 4e 0.000 0.193 0.556
Ni 4e 0.500 0.218 0.764
Ni 2a 0.500 0.500 0.702
Sn 2b 0.000 0.500 0.463
Sn 4e 0.000 0.656 0.869
Ca has 15 neighbours at 2.81–3.14 Å; Ni has 10 or 11 neighbours at 2.36–2.96 Å; Sn has 10 or 14 neighbours at 2.43–3.16 Å.

VASP's OSZICAR for P1 at 15 GPa, and the stress from its OUTCAR, to which the script adds a correction for the finite basis (the Pulay stress):
       N       E                     dE             d eps       ncg     rms          rms(c)
DAV:   1    -0.303801065616E+03   -0.30380E+03   -0.19908E+01 29640   0.194E+02    0.213E+01
DAV:   2    -0.326386354549E+03   -0.22585E+02   -0.67181E+01 22800   0.455E+02    0.634E+01
DAV:   3    -0.299118291598E+03    0.27268E+02   -0.67351E+01 21830   0.270E+02    0.270E+01
DAV:   4    -0.296460700758E+03    0.26576E+01   -0.13659E+01 25800   0.955E+01    0.845E+00
DAV:   5    -0.296194005395E+03    0.26670E+00   -0.34240E+00 27715   0.550E+01    0.404E+00
DAV:   6    -0.296069345040E+03    0.12466E+00   -0.15478E+00 27270   0.251E+01    0.157E+00
DAV:   7    -0.296096608161E+03   -0.27263E-01   -0.33540E-01 26590   0.166E+01    0.133E+00
DAV:   8    -0.296097780269E+03   -0.11721E-02   -0.20650E-01 28050   0.113E+01    0.903E-01
DAV:   9    -0.296102469349E+03   -0.46891E-02   -0.53116E-02 28020   0.581E+00    0.563E-01
DAV:  10    -0.296101368457E+03    0.11009E-02   -0.20577E-02 25600   0.491E+00    0.173E-01
DAV:  11    -0.296102229756E+03   -0.86130E-03   -0.67579E-03 29580   0.142E+00    0.213E-01
DAV:  12    -0.296102121520E+03    0.10824E-03   -0.11963E-03 27310   0.882E-01    0.173E-01
DAV:  13    -0.296101998227E+03    0.12329E-03   -0.56375E-04 24740   0.845E-01    0.585E-02
DAV:  14    -0.296102010413E+03   -0.12186E-04   -0.30038E-04 24980   0.331E-01    0.226E-02
DAV:  15    -0.296101997756E+03    0.12657E-04   -0.68103E-05 21720   0.282E-01    0.159E-02
DAV:  16    -0.296102000025E+03   -0.22687E-05   -0.83789E-06 10570   0.114E-01
   1 F= -.29610200E+03 E0= -.29607591E+03  d E =-.521754E-01
  in kB     125.49605   121.43859   125.49292     0.00000     0.00000     0.00000
  external pressure =      124.14 kB  Pullay stress =        0.00 kB

S1 at 15 GPa, as DFT relaxed it:
P-62m; a 8.684, b 8.684, c 4.055, α 90.0, β 90.0, γ 120.0
Ca 2d 0.667 0.333 0.500
Ni 6j 0.659 0.835 0.000
Ni 3g 0.000 0.668 0.500
Ni 1a 0.000 0.000 0.000
Sn 3g 0.209 0.000 0.500
Sn 3f 0.000 0.495 0.000
Ca has 20 neighbours at 2.90–4.06 Å; Ni has 10 to 12 neighbours at 2.45–3.18 Å; Sn has 8 or 10 neighbours at 2.45–3.22 Å.

VASP's OSZICAR for S1 at 15 GPa, and the stress from its OUTCAR, to which the script adds a correction for the finite basis (the Pulay stress):
       N       E                     dE             d eps       ncg     rms          rms(c)
DAV:   1    -0.304168616121E+03   -0.30417E+03   -0.35142E+01 15930   0.192E+02    0.197E+01
DAV:   2    -0.326697003846E+03   -0.22528E+02   -0.75294E+01 13650   0.396E+02    0.695E+01
DAV:   3    -0.303857226464E+03    0.22840E+02   -0.19737E+02 14115   0.173E+02    0.251E+01
DAV:   4    -0.299128294154E+03    0.47289E+01   -0.15622E+01 14895   0.131E+02    0.132E+01
DAV:   5    -0.298562682165E+03    0.56561E+00   -0.44982E+00 15195   0.557E+01    0.100E+01
DAV:   6    -0.297529720643E+03    0.10330E+01   -0.12716E+00 15825   0.392E+01    0.615E+00
DAV:   7    -0.297225389691E+03    0.30433E+00   -0.78740E-01 16425   0.222E+01    0.298E+00
DAV:   8    -0.297237759660E+03   -0.12370E-01   -0.17943E-01 14355   0.720E+00    0.276E+00
DAV:   9    -0.297243613064E+03   -0.58534E-02   -0.42418E-02 16320   0.182E+00    0.270E+00
DAV:  10    -0.297258365034E+03   -0.14752E-01   -0.49480E-02 13695   0.559E+00    0.337E+00
DAV:  11    -0.297173346847E+03    0.85018E-01   -0.11059E-01 16500   0.109E+01    0.200E+00
DAV:  12    -0.297155434060E+03    0.17913E-01   -0.94785E-02 16125   0.762E+00    0.448E-01
DAV:  13    -0.297156513634E+03   -0.10796E-02   -0.11573E-02 15675   0.218E+00    0.512E-01
DAV:  14    -0.297155716305E+03    0.79733E-03   -0.11746E-02 15420   0.311E+00    0.229E-01
DAV:  15    -0.297155678794E+03    0.37511E-04   -0.27756E-03 15345   0.135E+00    0.480E-02
DAV:  16    -0.297155804586E+03   -0.12579E-03   -0.76532E-04 14820   0.529E-01    0.113E-01
DAV:  17    -0.297155745040E+03    0.59547E-04   -0.22671E-04 14265   0.389E-01    0.344E-02
DAV:  18    -0.297155734190E+03    0.10850E-04   -0.16694E-04 12855   0.289E-01    0.351E-02
DAV:  19    -0.297155735979E+03   -0.17896E-05   -0.52579E-05 10125   0.238E-01
   1 F= -.29715574E+03 E0= -.29713537E+03  d E =-.407268E-01
  in kB     128.31871   128.31871   128.32893    -0.00000     0.00000     0.00000
  external pressure =      128.32 kB  Pullay stress =        0.00 kB

Ni3Sn at 15 GPa, as DFT relaxed it:
P63/mmc; a 5.108, b 5.108, c 4.111, α 90.0, β 90.0, γ 120.0
Ni 6h 0.840 0.680 0.750
Sn 2d 0.333 0.667 0.750
Ni has 12 neighbours at 2.45–2.66 Å; Sn has 12 neighbours at 2.55–2.56 Å.

VASP's OSZICAR for Ni3Sn at 15 GPa, and the stress from its OUTCAR, to which the script adds a correction for the finite basis (the Pulay stress):
       N       E                     dE             d eps       ncg     rms          rms(c)
DAV:   1    -0.123817388714E+03   -0.12382E+03   -0.22299E+00 16184   0.184E+01    0.228E+00
DAV:   2    -0.123817535426E+03   -0.14671E-03   -0.56935E-01 14424   0.305E+01    0.227E+00
DAV:   3    -0.123776484889E+03    0.41051E-01   -0.18672E-01 12688   0.185E+01    0.974E-01
DAV:   4    -0.123779860950E+03   -0.33761E-02   -0.51870E-02 16728   0.353E+00    0.126E-01
DAV:   5    -0.123780347849E+03   -0.48690E-03   -0.34629E-03 15936   0.176E+00    0.123E-01
DAV:   6    -0.123780420121E+03   -0.72271E-04   -0.66863E-04 16784   0.503E-01    0.220E-02
DAV:   7    -0.123780498658E+03   -0.78537E-04   -0.11242E-04 16112   0.279E-01    0.168E-02
DAV:   8    -0.123780485386E+03    0.13272E-04   -0.23183E-05  9344   0.114E-01    0.245E-03
DAV:   9    -0.123780489060E+03   -0.36737E-05   -0.71930E-06  7264   0.563E-02    0.294E-03
DAV:  10    -0.123780485330E+03    0.37297E-05   -0.18047E-06  6056   0.480E-02    0.130E-03
DAV:  11    -0.123780485698E+03   -0.36817E-06   -0.88749E-07  5840   0.282E-02
   1 F= -.12378049E+03 E0= -.12377033E+03  d E =-.203096E-01
  in kB     115.68234   115.68234   111.91261    -0.00000    -0.00000     0.00000
  external pressure =      114.43 kB  Pullay stress =        0.00 kB

Ni5Sn3 at 15 GPa, as DFT relaxed it:
C2/c; a 10.833, b 6.916, c 6.430, α 90.0, β 119.7, γ 90.0
Ni 8f 0.415 0.262 0.831
Ni 4c 0.250 0.750 0.500
Ni 8f 0.828 0.914 0.413
Sn 4e 0.500 0.388 0.250
Sn 8f 0.645 0.935 0.549
Ni has 11 or 12 neighbours at 2.43–2.84 Å; Sn has 10 neighbours at 2.43–3.01 Å.

VASP's OSZICAR for Ni5Sn3 at 15 GPa, and the stress from its OUTCAR, to which the script adds a correction for the finite basis (the Pulay stress):
       N       E                     dE             d eps       ncg     rms          rms(c)
DAV:   1    -0.272294644425E+03   -0.27229E+03   -0.45030E+00 39650   0.293E+01    0.419E+00
DAV:   2    -0.272862004803E+03   -0.56736E+00   -0.26718E+00 33650   0.844E+01    0.107E+01
DAV:   3    -0.272243357077E+03    0.61865E+00   -0.27176E+00 33030   0.697E+01    0.374E+00
DAV:   4    -0.272158300416E+03    0.85057E-01   -0.29613E-01 39810   0.226E+01    0.157E+00
DAV:   5    -0.272170027047E+03   -0.11727E-01   -0.11295E-01 36550   0.132E+01    0.146E+00
DAV:   6    -0.272170069543E+03   -0.42496E-04   -0.89906E-02 33340   0.132E+01    0.827E-01
DAV:   7    -0.272166713365E+03    0.33562E-02   -0.38111E-02 35530   0.726E+00    0.144E-01
DAV:   8    -0.272167802964E+03   -0.10896E-02   -0.10875E-02 40210   0.167E+00    0.167E-01
DAV:   9    -0.272167930709E+03   -0.12774E-03   -0.20470E-03 38490   0.124E+00    0.479E-02
DAV:  10    -0.272168058672E+03   -0.12796E-03   -0.49892E-04 36110   0.541E-01    0.448E-02
DAV:  11    -0.272168062628E+03   -0.39561E-05   -0.13732E-04 34760   0.233E-01    0.882E-03
DAV:  12    -0.272168085116E+03   -0.22488E-04   -0.19212E-05 19170   0.116E-01    0.479E-03
DAV:  13    -0.272168089412E+03   -0.42968E-05   -0.36206E-06 13520   0.635E-02
   1 F= -.27216809E+03 E0= -.27214641E+03  d E =-.433634E-01
  in kB     124.38331   123.74398   125.24982     0.00000    -0.00000    -0.27198
  external pressure =      124.46 kB  Pullay stress =        0.00 kB

Ca3Ni6Sn5 at 15 GPa, as DFT relaxed it:
Immm; a 4.182, b 9.234, c 11.732, α 90.0, β 90.0, γ 90.0
Ca 2b 0.500 0.000 0.000
Ca 4j 0.000 0.500 0.809
Ni 4g 0.000 0.680 0.000
Ni 8l 0.500 0.274 0.111
Sn 8l 0.500 0.341 0.327
Sn 2c 0.500 0.500 0.000
Ca has 14 or 15 neighbours at 2.79–3.63 Å; Ni has 10 neighbours at 2.45–3.10 Å; Sn has 10 or 12 neighbours at 2.45–3.26 Å.

VASP's OSZICAR for Ca3Ni6Sn5 at 15 GPa, and the stress from its OUTCAR, to which the script adds a correction for the finite basis (the Pulay stress):
       N       E                     dE             d eps       ncg     rms          rms(c)
DAV:   1    -0.235965459115E+03   -0.23597E+03   -0.46515E+00 31940   0.723E+01    0.831E+00
DAV:   2    -0.240546721263E+03   -0.45813E+01   -0.15293E+01 27148   0.221E+02    0.223E+01
DAV:   3    -0.235462150527E+03    0.50846E+01   -0.65774E+00 24718   0.131E+02    0.385E+00
DAV:   4    -0.235465432962E+03   -0.32824E-02   -0.11743E+00 30892   0.267E+01    0.164E+00
DAV:   5    -0.235467601923E+03   -0.21690E-02   -0.22826E-01 32380   0.992E+00    0.862E-01
DAV:   6    -0.235471888148E+03   -0.42862E-02   -0.57692E-02 33292   0.576E+00    0.513E-01
DAV:   7    -0.235473819018E+03   -0.19309E-02   -0.20484E-02 30628   0.443E+00    0.136E-01
DAV:   8    -0.235474232893E+03   -0.41388E-03   -0.53609E-03 32836   0.167E+00    0.762E-02
DAV:   9    -0.235474301529E+03   -0.68636E-04   -0.13922E-03 31190   0.671E-01    0.681E-02
DAV:  10    -0.235474338998E+03   -0.37469E-04   -0.45796E-04 30524   0.724E-01    0.984E-02
DAV:  11    -0.235474323933E+03    0.15065E-04   -0.24108E-04 31545   0.797E-01    0.166E-02
DAV:  12    -0.235474341024E+03   -0.17092E-04   -0.11612E-04 31604   0.159E-01    0.158E-02
DAV:  13    -0.235474330776E+03    0.10248E-04   -0.49794E-06 12681   0.128E-01    0.813E-03
DAV:  14    -0.235474337141E+03   -0.63643E-05   -0.60972E-06 13740   0.791E-02    0.424E-03
DAV:  15    -0.235474339463E+03   -0.23221E-05   -0.27316E-06 12476   0.663E-02
   1 F= -.23547434E+03 E0= -.23545693E+03  d E =-.348137E-01
  in kB     139.52430   135.46825   134.66200    -0.00000    -0.00000     0.00000
  external pressure =      136.55 kB  Pullay stress =        0.00 kB
